# The study of a defect in HSE06 for F1-1: K2Ca2Ge3F18

Its self-consistent runs, the preliminary ones and those for corrections included. Energies and band edges depend on the cutoff and k-points, and different programs and functionals share no zero. A gap that is reported also takes in k-points off these meshes
| Program | Functional | Cutoff (eV) | Cell | Å³/atom | k-points | Energy (eV) | Band edges on its mesh (eV) | Pressure (GPa) | Largest force (eV/Å) |
| --- | --- | --- | --- | --- | --- | --- | --- | --- | --- |
| Our DFT code | r2scan+rvv10 | 500 | K4Ca4Ge6F36 | 13.866 | 8 | −68455.16041 | 0.8112 7.8924 | −0.384 | 0.1218 |
| Our DFT code | r2scan+rvv10 | 500 | K4Ca4Ge6F36 | 13.857 | 8 | −68455.16647 | 0.8202 7.9469 | 0.000 | 0.0038 |
| Our DFT code | r2scan+rvv10 | 500 | K4Ca4Ge6F36 | 13.857 | 22 | −68455.16651 | 0.8202 7.9469 | 0.000 | 0.0038 |
| Our DFT code | r2scan (the frozen core as stored) | 500 | K4Ca4Ge6F36 | 13.857 | 8 | −68480.67258 | 0.8226 8.0109 | 0.877 | 0.0236 |
| Our DFT code | r2scan (the frozen core as stored) | 500 | K4Ca4Ge6F36 | 13.857 | 22 | −68480.67262 | 0.8226 8.0109 | 0.877 | 0.0236 |
| Our DFT code | r2scan (the frozen core as stored) | 500 | K4Ca4Ge6F36 | 13.857 | 22 | −68480.67262 | 0.8226 8.0109 |  |  |
| Our DFT code | hse06 (the frozen core as stored) | 500 | K4Ca4Ge6F36 | 13.857 | 4 | −68343.05395 | −0.3134 8.3687 |  |  |
| Our DFT code | r2scan (the frozen core as stored) | 500 | K4Ca4Ge6F36 | 13.857 | 14 | −68480.67265 | 0.8226 8.0109 | 0.877 | 0.0236 |
| VASP | r2scan | 420 | K4Ca4Ge6F36 | 13.857 | 14 | −405.82043 |  | −2.489 | 0.3869 |
| VASP | r2scan+rvv10 | 420 | K4Ca4Ge6F36 | 13.857 | 14 | −394.16415 |  | −3.330 | 0.4147 |
| Our DFT code | r2scan | 500 | K4Ca4Ge6F36 | 13.857 | 8 | −68480.63657 | 0.8250 8.0148 | 0.916 | 0.0177 |
| Our DFT code | r2scan | 500 | K4Ca4Ge6F36 | 13.857 | 22 | −68480.63661 | 0.8250 8.0148 | 0.916 | 0.0177 |
| Our DFT code | r2scan | 500 | K4Ca4Ge6F36 | 13.857 | 8 | −68480.63657 | 0.8250 8.0148 |  |  |

Its other runs
| Program | Run | Functional | Cutoff or basis | Atoms | k-mesh | Charge | Energy (eV) | Levels round the gap (eV) |
| --- | --- | --- | --- | --- | --- | --- | --- | --- |
| VASP | supercell | pbesol | 300 eV | 100 | one point |  | −517.91436 | −2.602 −2.595 3.542 3.573 |
| VASP | supercell | pbesol | 300 eV | 100 | one point | +1 | −522.17163 | −2.439 −2.409 3.446 3.684 |
| VASP | supercell | pbesol | 300 eV | 100 | one point | -1 | −517.69051 | −1.411 1.045 3.414 3.756 |
| VASP | supercell | pbesol | 300 eV | 100 | one point | -1 | −517.99478 | −0.995 0.366 3.553 3.696 |
| VASP | supercell | pbesol | 300 eV | 100 | one point | -1 | −517.99929 | −1.002 0.377 3.553 3.701 |
| VASP | supercell | pbesol | 300 eV | 100 | one point | -1 | −517.68677 | −1.397 1.040 3.411 3.756 |
| VASP | supercell | pbesol | 300 eV | 100 | one point | -1 | −517.99893 | −0.995 0.366 3.554 3.696 |
| VASP | supercell | pbesol | 300 eV | 100 | one point | +1 | −522.17599 | −2.426 −2.399 3.424 3.687 |
| VASP | supercell | pbesol | 300 eV | 100 | one point |  | −519.31726 | −2.319 1.983 3.560 3.717; −2.279 −2.244 2.519 3.563 |
| VASP | supercell | pbesol | 300 eV | 100 | one point |  | −519.30139 | −2.226 1.843 3.571 3.719; −2.346 −2.143 2.368 3.575 |
| VASP | supercell | pbesol | 300 eV | 100 | one point |  | −519.31857 | −2.319 1.899 3.559 3.718; −2.283 −2.244 2.446 3.562 |
| VASP | supercell | r2scan+rvv10 | 420 eV | 100 | one point |  | −788.48565 | −3.426 −3.422 3.916 3.933 |
| VASP | supercell | r2scan+rvv10 | 420 eV | 100 | one point | +1 | −792.43217 | −3.246 −3.202 3.792 4.079 |
| VASP | supercell | r2scan+rvv10 | 420 eV | 100 | one point | -1 | −788.54304 | −1.476 −0.169 3.917 4.078 |
| VASP | supercell | r2scan+rvv10 | 420 eV | 100 | one point |  | −789.53817 | −2.748 1.234 3.927 4.093; −3.043 −2.646 2.579 3.929 |
| VASP | supercell | pbesol | 300 eV | 100 | one point |  | −517.90872 | −2.595 −2.589 3.540 3.571 |
| VASP | supercell | hse06 | 420 eV | 100 | one point | +1 | −631.78991 | −4.374 −4.329 4.226 4.533 |
| VASP | supercell | hse06 | 420 eV | 100 | one point |  | −628.01300 | −4.566 −4.561 4.359 4.380 |
| VASP | supercell | hse06 | 420 eV | 100 | one point |  | −628.76154 | −3.826 0.730 4.362 4.558; −3.999 −3.711 2.976 4.365 |
| VASP | supercell | hse06 | 420 eV | 100 | one point | -1 | −627.75396 | −2.477 −0.699 4.351 4.539 |
